# Phonons of B2S3 in DFT: AlAg10B5Se6S8

Calculated with VASP (r²SCAN+rVV10) and phonopy.

## The displacements

| Run | Atom | Displacement (Å) | Energy above the undisplaced cell (meV) | Restoring force over displacement (eV/Å²) | Electronic steps |
| --- | --- | --- | --- | --- | --- |
| 1 | B 1 | 0.0200 0.0000 −0.0001 | 1.70 | 9.358 | 10 |
| 2 | B 1 | 0.0000 0.0200 0.0000 | 5.74 | 29.112 | 10 |
| 3 | B 1 | 0.0016 0.0000 0.0199 | 4.52 | 22.360 | 10 |
| 4 | B 3 | 0.0200 0.0000 −0.0001 | 1.93 | 9.754 | 10 |
| 5 | B 3 | 0.0000 0.0200 0.0000 | 4.90 | 24.346 | 10 |
| 6 | B 3 | 0.0016 0.0000 0.0199 | 5.08 | 25.326 | 10 |
| 7 | B 13 | 0.0200 0.0000 −0.0001 | 1.99 | 10.396 | 10 |
| 8 | B 13 | 0.0000 0.0200 0.0000 | 5.13 | 26.327 | 10 |
| 9 | B 13 | 0.0016 0.0000 0.0199 | 4.61 | 23.039 | 10 |
| 10 | B 21 | 0.0200 0.0000 −0.0001 | 1.83 | 9.001 | 10 |
| 11 | B 21 | 0.0000 0.0200 0.0000 | 6.10 | 29.327 | 10 |
| 12 | B 21 | 0.0016 0.0000 0.0199 | 3.44 | 17.620 | 10 |
| 13 | S 33 | 0.0200 0.0000 −0.0001 | 1.15 | 6.145 | 10 |
| 14 | S 33 | 0.0000 0.0200 0.0000 | 4.21 | 20.030 | 10 |
| 15 | S 33 | 0.0016 0.0000 0.0199 | 4.03 | 19.758 | 10 |
| 16 | S 35 | 0.0200 0.0000 −0.0001 | 0.81 | 4.322 | 10 |
| 17 | S 35 | 0.0000 0.0200 0.0000 | 4.62 | 22.902 | 10 |
| 18 | S 35 | 0.0016 0.0000 0.0199 | 3.53 | 16.532 | 10 |
| 19 | S 37 | 0.0200 0.0000 −0.0001 | 1.04 | 5.648 | 10 |
| 20 | S 37 | 0.0000 0.0200 0.0000 | 4.47 | 22.136 | 10 |
| 21 | S 37 | 0.0016 0.0000 0.0199 | 3.46 | 16.231 | 10 |
| 22 | S 43 | 0.0200 0.0000 −0.0001 | 0.99 | 5.444 | 10 |
| 23 | S 43 | 0.0000 0.0200 0.0000 | 4.88 | 24.392 | 10 |
| 24 | S 43 | 0.0016 0.0000 0.0199 | 3.60 | 17.495 | 10 |
| 25 | S 47 | 0.0200 0.0000 −0.0001 | 0.96 | 5.291 | 10 |
| 26 | S 47 | 0.0000 0.0200 0.0000 | 4.99 | 25.006 | 10 |
| 27 | S 47 | 0.0016 0.0000 0.0199 | 3.63 | 17.310 | 10 |
| 28 | S 61 | 0.0200 0.0000 −0.0001 | 1.33 | 6.385 | 10 |
| 29 | S 61 | 0.0000 0.0200 0.0000 | 2.76 | 14.156 | 10 |
| 30 | S 61 | 0.0016 0.0000 0.0199 | 3.57 | 20.188 | 10 |
| 31 | B 1 | −0.0200 0.0000 0.0001 | 2.07 | 9.481 | 10 |
| 32 | B 1 | 0.0000 −0.0200 0.0000 | 5.62 | 27.659 | 10 |
| 33 | B 1 | −0.0016 0.0000 −0.0199 | 4.36 | 22.063 | 10 |
| 34 | B 3 | −0.0200 0.0000 0.0001 | 2.00 | 9.835 | 10 |
| 35 | B 3 | 0.0000 −0.0200 0.0000 | 5.15 | 25.944 | 10 |
| 36 | B 3 | −0.0016 0.0000 −0.0199 | 5.01 | 25.157 | 10 |
| 37 | B 13 | −0.0200 0.0000 0.0001 | 2.14 | 10.268 | 10 |
| 38 | B 13 | 0.0000 −0.0200 0.0000 | 5.10 | 24.811 | 10 |
| 39 | B 13 | −0.0016 0.0000 −0.0199 | 4.59 | 22.959 | 10 |
| 40 | B 21 | −0.0200 0.0000 0.0001 | 1.75 | 8.874 | 10 |
| 41 | B 21 | 0.0000 −0.0200 0.0000 | 5.87 | 30.544 | 10 |
| 42 | B 21 | −0.0016 0.0000 −0.0199 | 3.68 | 17.962 | 10 |
| 43 | S 33 | −0.0200 0.0000 0.0001 | 1.31 | 6.151 | 10 |
| 44 | S 33 | 0.0000 −0.0200 0.0000 | 3.71 | 19.524 | 10 |
| 45 | S 33 | −0.0016 0.0000 −0.0199 | 3.86 | 19.720 | 10 |
| 46 | S 35 | −0.0200 0.0000 0.0001 | 0.90 | 4.208 | 10 |
| 47 | S 35 | 0.0000 −0.0200 0.0000 | 4.86 | 24.465 | 10 |
| 48 | S 35 | −0.0016 0.0000 −0.0199 | 2.95 | 15.865 | 10 |
| 49 | S 37 | −0.0200 0.0000 0.0001 | 1.22 | 5.640 | 10 |
| 50 | S 37 | 0.0000 −0.0200 0.0000 | 4.73 | 23.848 | 10 |
| 51 | S 37 | −0.0016 0.0000 −0.0199 | 2.88 | 15.446 | 10 |
| 52 | S 43 | −0.0200 0.0000 0.0001 | 1.18 | 5.414 | 10 |
| 53 | S 43 | 0.0000 −0.0200 0.0000 | 4.51 | 22.608 | 10 |
| 54 | S 43 | −0.0016 0.0000 −0.0199 | 3.22 | 16.607 | 10 |
| 55 | S 47 | −0.0200 0.0000 0.0001 | 1.12 | 5.069 | 10 |
| 56 | S 47 | 0.0000 −0.0200 0.0000 | 4.73 | 23.622 | 10 |
| 57 | S 47 | −0.0016 0.0000 −0.0199 | 3.17 | 16.650 | 10 |
| 58 | S 61 | −0.0200 0.0000 0.0001 | 1.25 | 6.516 | 10 |
| 59 | S 61 | 0.0000 −0.0200 0.0000 | 3.02 | 14.753 | 10 |
| 60 | S 61 | −0.0016 0.0000 −0.0199 | 4.67 | 21.032 | 10 |

## The run that the report quotes

```
DAV:   4    -0.648700918788E+03    0.19171E-01   -0.10163E-01  2504   0.669E-01    0.564E-01
DAV:   5    -0.648701932195E+03   -0.10134E-02   -0.11453E-02  2816   0.221E-01    0.151E-01
DAV:   6    -0.648701810210E+03    0.12199E-03   -0.10856E-03  2656   0.728E-02    0.800E-02
DAV:   7    -0.648701924237E+03   -0.11403E-03   -0.34846E-04  2592   0.381E-02    0.231E-02
DAV:   8    -0.648701902857E+03    0.21380E-04   -0.30789E-05  2912   0.134E-02    0.112E-02
DAV:   9    -0.648701898753E+03    0.41036E-05   -0.10398E-05  2280   0.578E-03    0.413E-03
DAV:  10    -0.648701897452E+03    0.13012E-05   -0.13803E-06  1472   0.300E-03
   1 F= -.64870190E+03 E0= -.64870190E+03  d E =-.654477E-12
```

```
  FREE ENERGIE OF THE ION-ELECTRON SYSTEM (eV)
  ---------------------------------------------------
  free  energy   TOTEN  =      -648.70189745 eV

  energy  without entropy=     -648.70189745  energy(sigma->0) =     -648.70189745
 POSITION                                       TOTAL-FORCE (eV/Angst)
 -----------------------------------------------------------------------------------
      1.98065      3.38686      7.41314         0.008721     -0.001316     -0.001322
      5.97577      3.38686      7.39054         0.004417     -0.001122      0.004412
      1.63378     10.32620     15.13300         0.000842      0.005197     -0.000540
      5.62889     10.32620     15.11040         0.002167      0.004190     -0.001982
      4.70209      1.97362     16.62341         0.008390     -0.001353     -0.002993
      8.69721      1.97362     16.60081         0.008183     -0.001234     -0.002514
      2.53543      4.96572     12.52043        -0.006604     -0.004048      0.011578
      6.53055      4.96572     12.49783        -0.001311     -0.002728      0.003395
      3.80911      0.39476      3.28755        -0.002020     -0.001180      0.002381
      7.80422      0.39476      3.26496        -0.001753     -0.001357      0.002472
      0.74079      8.74734      1.79714        -0.009319      0.002462      0.004844
      4.73591      8.74734      1.77454        -0.009286      0.002571      0.004572
      3.56990      8.40689      4.45140         0.004721      0.007165     -0.000755
      7.56502      8.40689      4.42880         0.003700      0.005759      0.000347
      3.14666      3.04641      4.73628        -0.004916      0.003293      0.001903
      7.14177      3.04641      4.71368        -0.005113      0.002969      0.002244
      2.90745      5.75524      5.90012         0.001653     -0.001270     -0.001651
      6.90257      5.75524      5.87753         0.001170     -0.000072     -0.000441
      1.87298      2.31407     13.96915        -0.005153     -0.004813      0.003360
      5.86810      2.31407     13.94656        -0.004245     -0.005439      0.001023
      4.48800      9.63115      9.37707         0.050963      0.601243      0.028644
      8.48312      9.65115      9.35447        -0.002221      0.002693      0.002845
      3.67632      4.29067     18.25376         0.001244     -0.009557     -0.004640
      7.67144      4.29067     18.23116         0.001277     -0.009248     -0.004656
      0.95488      1.06981      9.04349         0.004936      0.006466     -0.002321
      4.95000      1.06981      9.02089        -0.019545     -0.043103      0.020614
      1.76656      6.43029      0.16679        -0.001937      0.010472      0.005778
      5.76168      6.43029      0.14419        -0.001918      0.010470      0.005764
      3.46223      7.33410     11.00742        -0.033715     -0.020212      0.053316
      7.45735      7.33410     10.98482        -0.004054     -0.002449      0.004518
      2.29623      7.67454     13.68427         0.001260     -0.009170      0.004697
      6.29134      7.67454     13.66167         0.003908     -0.004291      0.001503
      0.34035      7.55495      3.08711         0.004550     -0.011705     -0.005461
      4.33546      7.55495      3.06451         0.004241     -0.011771     -0.004834
      3.71667      2.21204      3.21818         0.002955      0.001065     -0.013631
      7.71178      2.21204      3.19559         0.003145      0.000843     -0.014040
      1.51882      8.21147      0.23508         0.004737      0.000353     -0.013343
      5.51393      8.21147      0.21248         0.004638      0.000375     -0.013159
      3.06179      8.52649     12.29738         0.009976      0.013479     -0.016419
      7.05690      8.52649     12.27478         0.003590      0.012430     -0.006118
      4.24026      7.86997      9.44535        -0.019428     -0.318892     -0.040924
      8.23538      7.86997      9.42276         0.003617     -0.006443     -0.011417
      3.25655      5.54449     10.96646         0.010622      0.009008     -0.018146
      7.25167      5.54449     10.94386         0.004475     -0.002806     -0.009081
      1.20262      2.85099      8.97520        -0.004296      0.002751      0.010675
      5.19774      2.85099      8.95260        -0.000849      0.004533      0.004960
      2.18768      0.54808     13.71716         0.005258     -0.002716     -0.010975
      6.18280      0.54808     13.69456         0.004880     -0.002574     -0.009635
      2.18633      5.17646      7.45410        -0.004420      0.004858      0.005774
      6.18144      5.17646      7.43150        -0.003126      0.006053      0.004515
      3.46136      4.81240      4.48428         0.004822      0.002967     -0.010003
      7.45647      4.81240      4.46169         0.005120      0.002427     -0.010211
      0.53511     10.53694      1.75618         0.005132      0.002922     -0.008435
      4.53023     10.53694      1.73358         0.005088      0.002901     -0.008006
      5.10254      3.16601     15.33345        -0.004216      0.011326      0.004272
      9.09765      3.16601     15.31085        -0.003595      0.011217      0.003579
      1.72621      8.50891     15.20237        -0.001426     -0.003284      0.010103
      5.72133      8.50891     15.17977        -0.002731     -0.002873      0.012301
      3.25520     10.17288      4.70340        -0.004836      0.001744      0.009762
      7.25032     10.17288      4.68080        -0.004916      0.002874      0.009957
      4.15366      0.32660     10.49655         0.041231     -0.160685     -0.106240
      8.14877      0.32660     10.47396        -0.002156      0.002536      0.024540
      4.01067      5.68708     17.13427         0.002890      0.004509     -0.025971
      8.00578      5.68708     17.11168         0.002827      0.004435     -0.025851
      1.28923     10.39436      7.92400         0.001374     -0.006857     -0.024866
      5.28434     10.39436      7.90140        -0.037018     -0.073316      0.051295
      2.99989      7.57252      5.96949        -0.002855      0.000315      0.013783
      6.99501      7.57252      5.94690        -0.002785      0.001033      0.013104
      1.43222      5.03388      1.28628        -0.002317     -0.004667      0.024806
      5.42733      5.03388      1.26368        -0.002314     -0.004736      0.024725
      2.44299      3.14843     12.45106         0.004906      0.003214     -0.017607
      6.43811      3.14843     12.42846         0.003145      0.000572     -0.014755
      3.92407      2.50949     18.18547        -0.004176     -0.001615      0.012339
      7.91918      2.50949     18.16288        -0.003998     -0.001909      0.012047
      4.90777      0.18401     16.66437        -0.004880     -0.004113      0.007421
      8.90289      0.18401     16.64178        -0.004397     -0.004684      0.007098
      2.38110      2.19447      6.12317        -0.003942     -0.010620      0.003885
      6.37621      2.19447      6.10057        -0.003866     -0.012107      0.004064
      1.98153      5.90856     13.93627        -0.003787     -0.001523      0.007800
      5.97664      5.90856     13.91367        -0.005332     -0.001834      0.009929
 -----------------------------------------------------------------------------------
    total drift:                               -0.000065     -0.000798     -0.000139
```

## Frequencies at the wave vectors that the supercell holds, in THz

(0.500, 0.000, 0.000): 1.20 1.20 1.74 1.74 2.14 2.14 2.25 2.25 2.41 2.41 2.53 2.53 2.57 2.57 2.63 2.63 2.66 2.66 2.77 2.77 2.84 2.84 2.94 2.94 2.99 2.99 3.19 3.19 3.51 3.51 3.75 3.75 4.64 4.64 5.30 5.30 5.68 5.68 6.11 6.11 6.49 6.49 7.73 7.73 8.14 8.14 8.65 8.65 9.04 9.04 9.90 9.90 10.82 10.82 10.89 10.89 11.42 11.42 11.67 11.67 11.77 11.77 12.01 12.01 12.21 12.21 12.46 12.46 12.60 12.60 12.71 12.71 12.96 12.96 13.08 13.08 13.32 13.32 13.73 13.73 14.11 14.11 14.74 14.74 15.13 15.13 15.42 15.42 21.06 21.06 23.00 23.00 23.26 23.26 24.05 24.05 24.90 24.90 25.21 25.21 25.68 25.68 26.08 26.08 26.52 26.52 27.07 27.07 27.98 27.98 28.93 28.93 29.30 29.30 29.66 29.66 30.19 30.19 30.62 30.62
